# An interface by DFT for F1-1: Y3Ga5B8O24

Its self-consistent runs, the preliminary ones and those for corrections included. Energies and band edges depend on the cutoff and k-points, and different programs and functionals share no zero. A gap that is reported also takes in k-points off these meshes
| Program | Functional | Cutoff (eV) | Cell | Å³/atom | k-points | Energy (eV) | Band edges on its mesh (eV) | Pressure (GPa) | Largest force (eV/Å) |
| --- | --- | --- | --- | --- | --- | --- | --- | --- | --- |
| Our DFT code | r2scan | 500 | Y3Ga5B8O24 | 9.689 | 16 | −45474.86299 | 6.9045 12.0476 | 0.949 | 0.0692 |
| Our DFT code | r2scan | 500 | Y3Ga5B8O24 | 9.744 | 16 | −45474.87126 | 6.8354 11.9376 | −0.005 | 0.0073 |
| Our DFT code | r2scan | 500 | Y3Ga5B8O24 | 9.744 | 50 | −45474.87135 | 6.8814 11.9375 | −0.004 | 0.0073 |
| Our DFT code | r2scan | 500 | Al1 | 16.241 | 29 | −540.40094 |  | −1.466 | 0.0000 |
| Our DFT code | r2scan | 500 | Al1 | 15.899 | 172 | −540.41248 |  | 0.001 | 0.0000 |
| Our DFT code | r2scan | 500 | Al1 | 15.913 | 364 | −540.41011 |  | 0.000 | 0.0000 |
| Our DFT code | r2scan | 500 | O48B16Ga10Y6 | 22.421 | 6 | −90942.22736 | −0.5176 3.5232 | −1.293 | 1.0573 |
| Our DFT code | r2scan | 500 | O48B16Ga10Y6 | 22.421 | 6 | −90942.22779 | −0.5655 3.5232 | −1.293 | 1.0574 |
| Our DFT code | r2scan | 500 | Y3Ga5B8O24 | 9.744 | 26 | −45474.87138 | 6.8458 11.9375 | −0.005 | 0.0073 |
| Our DFT code | r2scan | 500 | O48B16Ga10Y6 | 22.421 | 6 | −90942.77245 | −0.7015 3.7039 | −1.023 | 0.0139 |
| Our DFT code | r2scan | 500 | Al5 | 31.949 | 21 | −2701.23029 |  | −1.142 | 0.0045 |
| Our DFT code | r2scan | 500 | Al5 | 31.949 | 44 | −2701.24381 |  | −1.179 | 0.0195 |
| Our DFT code | r2scan | 500 | Al1 | 15.913 | 3051 | −540.41135 |  | 0.013 | 0.0000 |
| Our DFT code | r2scan | 500 | Al5 | 32.504 | 85 | −2701.13721 |  | −1.370 | 0.0014 |
| Our DFT code | r2scan | 500 | O48B16Ga10Y6Al50 | 19.793 | 8 | −117956.88960 |  | −0.563 | 0.5669 |
| Our DFT code | r2scan | 500 | O48B16Ga10Y6Al50 | 19.793 | 22 | −117956.75969 |  | −0.550 | 0.5678 |
| Our DFT code | r2scan | 500 | O48B16Ga10Y6 | 32.164 | 22 | −90942.77306 | −2.6549 1.7505 | −0.713 | 0.0139 |
| Our DFT code | r2scan | 500 | Al50 | 51.462 | 22 | −27011.48170 |  | −0.889 | 0.0343 |
| Our DFT code | r2scan | 500 | O48B16Ga10Y6Al50 | 20.005 | 8 | −117956.28036 |  | −1.033 | 0.5157 |
| Our DFT code | r2scan | 500 | O48B16Ga10Y6Al50 | 20.005 | 8 | −117956.28244 |  | −1.025 | 0.5210 |
| Our DFT code | r2scan | 500 | O48B16Ga10Y6Al50 | 20.005 | 22 | −117956.07712 |  | −1.012 | 0.5208 |
| Our DFT code | r2scan | 500 | O48B16Ga10Y6 | 32.508 | 22 | −90942.77310 | −2.5677 1.8377 | −0.705 | 0.0139 |
| Our DFT code | r2scan | 500 | Al50 | 52.013 | 22 | −27011.48172 |  | −0.879 | 0.0343 |
